# More states and competing phases in DFT: TiXeO3

DFT here is VASP in r²SCAN+rVV10.

S89, as DFT relaxed it:
P1; a 7.426, b 8.969, c 21.212, α 90.6, β 91.6, γ 90.0
Ti 0.178 0.138 0.443
Ti 0.937 0.974 0.547
Ti 0.178 0.471 0.443
Ti 0.937 0.307 0.547
Ti 0.178 0.805 0.443
Ti 0.937 0.641 0.547
Ti 0.678 0.138 0.443
Ti 0.437 0.974 0.547
Ti 0.678 0.471 0.443
Ti 0.437 0.307 0.547
Ti 0.678 0.804 0.443
Ti 0.437 0.641 0.547
Xe 0.414 0.645 0.245
Xe 0.199 0.907 0.736
Xe 0.041 0.624 0.892
Xe 0.200 0.377 0.731
Xe 0.407 0.140 0.262
Xe 0.342 0.915 0.081
Xe 0.841 0.685 0.076
Xe 0.704 0.142 0.739
Xe 0.913 0.915 0.250
Xe 0.697 0.637 0.728
Xe 0.912 0.425 0.261
Xe 0.549 0.866 0.898
O 0.097 0.202 0.941
O 0.942 0.142 0.596
O 0.931 0.139 0.472
O 0.184 0.973 0.519
O 0.036 0.200 0.125
O 0.175 0.970 0.395
O 0.478 0.305 0.120
O 0.940 0.475 0.595
O 0.931 0.472 0.472
O 0.184 0.307 0.519
O 0.011 0.183 0.892
O 0.175 0.303 0.395
O 0.051 0.317 0.097
O 0.940 0.808 0.596
O 0.931 0.806 0.472
O 0.184 0.640 0.519
O 0.311 0.471 0.012
O 0.173 0.637 0.395
O 0.576 0.402 0.870
O 0.439 0.142 0.596
O 0.431 0.139 0.472
O 0.684 0.973 0.519
O 0.756 0.111 0.024
O 0.674 0.970 0.395
O 0.451 0.527 0.996
O 0.442 0.475 0.595
O 0.431 0.472 0.471
O 0.684 0.306 0.519
O 0.464 0.306 0.877
O 0.674 0.303 0.395
O 0.678 0.205 0.993
O 0.441 0.808 0.595
O 0.431 0.805 0.472
O 0.684 0.640 0.518
O 0.633 0.347 0.123
O 0.675 0.637 0.394
Ti has 6 O at 1.81–2.20 Å; O–O contacts of 1.21 Å; Ti–Ti contacts of 2.99 Å.

The relaxation of S89 on the coarser k-mesh, printed by the script:
step   energy/eV  volume/Å³  force/(eV/Å)  pressure/GPa  cycles
   1  -786.33083   1436.275        0.2915         0.123      27
   2  -786.34013   1420.211        0.2935         0.254      15
   3  -786.38721   1412.028        0.0343         0.048      16

VASP's OSZICAR for S89, on the final 3×3×1 k-mesh:
       N       E                     dE             d eps       ncg     rms          rms(c)
DAV:   1     0.857683445419E+04    0.85768E+04   -0.20755E+05  6480   0.163E+03
DAV:   2     0.118978713045E+04   -0.73870E+04   -0.69604E+04 10230   0.907E+02
DAV:   3    -0.775413282614E+03   -0.19652E+04   -0.18899E+04 11595   0.577E+02
DAV:   4    -0.104966813499E+04   -0.27425E+03   -0.26471E+03 11640   0.235E+02
DAV:   5    -0.108019638120E+04   -0.30528E+02   -0.29808E+02 11805   0.795E+01
DAV:   6    -0.108460905558E+04   -0.44127E+01   -0.43093E+01 11490   0.233E+01    0.614E+01
DAV:   7    -0.813068815153E+03    0.27154E+03   -0.85405E+01 10890   0.552E+01    0.370E+01
DAV:   8    -0.798531085955E+03    0.14538E+02   -0.32265E+02 11475   0.726E+01    0.417E+01
DAV:   9    -0.787670015623E+03    0.10861E+02   -0.83780E+01 11145   0.697E+01    0.136E+01
DAV:  10    -0.792807309089E+03   -0.51373E+01   -0.32071E+01 11655   0.221E+01    0.172E+01
DAV:  11    -0.786457135109E+03    0.63502E+01   -0.10842E+01 11610   0.205E+01    0.532E+00
DAV:  12    -0.786384119903E+03    0.73015E-01   -0.28058E+00 11820   0.779E+00    0.235E+00
DAV:  13    -0.786434241513E+03   -0.50122E-01   -0.48840E-01 11190   0.282E+00    0.144E+00
DAV:  14    -0.786425125053E+03    0.91165E-02   -0.68002E-02 11685   0.170E+00    0.905E-01
DAV:  15    -0.786407493587E+03    0.17631E-01   -0.70274E-02 11385   0.159E+00    0.519E-01
DAV:  16    -0.786407485937E+03    0.76506E-05   -0.26935E-02 11310   0.696E-01    0.577E-01
DAV:  17    -0.786400237253E+03    0.72487E-02   -0.10907E-02 11655   0.736E-01    0.144E-01
DAV:  18    -0.786398981764E+03    0.12555E-02   -0.32877E-03 10905   0.279E-01    0.123E-01
DAV:  19    -0.786398626573E+03    0.35519E-03   -0.18442E-03 11490   0.300E-01    0.133E-01
DAV:  20    -0.786398330998E+03    0.29557E-03   -0.52683E-04 10200   0.131E-01    0.790E-02
DAV:  21    -0.786398116553E+03    0.21445E-03   -0.63338E-04  9825   0.981E-02    0.308E-02
DAV:  22    -0.786398093444E+03    0.23109E-04   -0.26721E-04  8550   0.626E-02    0.237E-02
DAV:  23    -0.786398066013E+03    0.27431E-04   -0.18520E-05  4815   0.366E-02    0.181E-02
DAV:  24    -0.786398043681E+03    0.22332E-04   -0.67492E-05  6240   0.422E-02    0.178E-02
DAV:  25    -0.786398028085E+03    0.15596E-04   -0.19834E-05  4695   0.376E-02
   1 F= -.78639803E+03 E0= -.78639803E+03  d E =-.121058E-18  mag=    12.0016

S73, as DFT relaxed it:
P1; a 7.425, b 8.968, c 21.418, α 88.1, β 85.3, γ 90.0
Ti 0.688 0.372 0.450
Ti 0.914 0.530 0.553
Ti 0.689 0.038 0.450
Ti 0.914 0.197 0.553
Ti 0.689 0.705 0.450
Ti 0.914 0.864 0.553
Ti 0.189 0.372 0.450
Ti 0.414 0.530 0.553
Ti 0.189 0.038 0.450
Ti 0.414 0.197 0.553
Ti 0.189 0.705 0.450
Ti 0.414 0.864 0.553
Xe 0.982 0.679 0.268
Xe 0.932 0.175 0.955
Xe 0.842 0.449 0.109
Xe 0.619 0.332 0.748
Xe 0.986 0.165 0.260
Xe 0.625 0.828 0.731
Xe 0.478 0.413 0.266
Xe 0.119 0.567 0.737
Xe 0.369 0.163 0.088
Xe 0.116 0.082 0.743
Xe 0.487 0.925 0.259
Xe 0.450 0.022 0.896
O 0.620 0.760 0.007
O 0.904 0.360 0.601
O 0.932 0.369 0.478
O 0.671 0.532 0.525
O 0.970 0.804 0.871
O 0.699 0.542 0.402
O 0.806 0.938 0.111
O 0.902 0.027 0.601
O 0.932 0.037 0.478
O 0.671 0.199 0.525
O 0.581 0.635 0.993
O 0.699 0.209 0.401
O 0.847 0.715 0.878
O 0.903 0.693 0.601
O 0.932 0.703 0.478
O 0.671 0.866 0.525
O 0.960 0.914 0.122
O 0.702 0.875 0.401
O 0.191 0.792 0.002
O 0.402 0.360 0.601
O 0.432 0.370 0.478
O 0.171 0.533 0.525
O 0.392 0.616 0.873
O 0.200 0.542 0.402
O 0.346 0.710 0.132
O 0.404 0.027 0.601
O 0.432 0.036 0.478
O 0.171 0.199 0.525
O 0.048 0.726 0.005
O 0.201 0.209 0.401
O 0.291 0.529 0.903
O 0.403 0.693 0.601
O 0.432 0.703 0.478
O 0.171 0.866 0.525
O 0.311 0.584 0.117
O 0.199 0.875 0.401
Ti has 6 O at 1.81–2.20 Å; O–O contacts of 1.21 Å; Ti–Ti contacts of 2.99 Å.

The relaxation of S73 on the coarser k-mesh, printed by the script:
step   energy/eV  volume/Å³  force/(eV/Å)  pressure/GPa  cycles
   1  -786.35562   1442.889        0.2876         0.117      30
   2  -786.35829   1426.217        0.2905          0.26      16
   3  -786.40312   1424.894        0.0434         0.062      11
   4  -786.40527    1428.76        0.0627        -0.068      11
   5  -786.41238   1427.156        0.0589        -0.038      13
   6  -786.41267   1423.904        0.0755        -0.022      10
   7  -786.41637    1419.42        0.1064         0.005      15
   8  -786.41736   1420.817        0.0811        -0.016      13
   9  -786.41381   1420.817        0.0852        -0.027      25
  10  -786.40658   1404.258        0.0719         0.142      15
  11  -786.41381    1420.68        0.0299         0.005      16

VASP's OSZICAR for S73, on the final 3×3×1 k-mesh:
       N       E                     dE             d eps       ncg     rms          rms(c)
DAV:   1     0.856373342352E+04    0.85637E+04   -0.20726E+05  6540   0.163E+03
DAV:   2     0.119043827824E+04   -0.73733E+04   -0.69467E+04 10245   0.908E+02
DAV:   3    -0.775010566925E+03   -0.19654E+04   -0.18892E+04 11625   0.581E+02
DAV:   4    -0.104945832508E+04   -0.27445E+03   -0.26504E+03 11640   0.232E+02
DAV:   5    -0.108009063314E+04   -0.30632E+02   -0.29888E+02 11865   0.803E+01
DAV:   6    -0.108456810096E+04   -0.44775E+01   -0.43677E+01 11490   0.228E+01    0.614E+01
DAV:   7    -0.813088036590E+03    0.27148E+03   -0.85505E+01 10875   0.551E+01    0.370E+01
DAV:   8    -0.798489020216E+03    0.14599E+02   -0.32183E+02 11490   0.725E+01    0.416E+01
DAV:   9    -0.787747176501E+03    0.10742E+02   -0.85087E+01 11160   0.703E+01    0.136E+01
DAV:  10    -0.792889110788E+03   -0.51419E+01   -0.31835E+01 11730   0.220E+01    0.173E+01
DAV:  11    -0.786482156422E+03    0.64070E+01   -0.10926E+01 11610   0.205E+01    0.528E+00
DAV:  12    -0.786414035971E+03    0.68120E-01   -0.28408E+00 11820   0.780E+00    0.232E+00
DAV:  13    -0.786463334048E+03   -0.49298E-01   -0.46802E-01 11130   0.280E+00    0.142E+00
DAV:  14    -0.786452988682E+03    0.10345E-01   -0.66072E-02 11640   0.163E+00    0.884E-01
DAV:  15    -0.786434575636E+03    0.18413E-01   -0.72672E-02 11430   0.154E+00    0.486E-01
DAV:  16    -0.786435913037E+03   -0.13374E-02   -0.25855E-02 11355   0.748E-01    0.623E-01
DAV:  17    -0.786427264310E+03    0.86487E-02   -0.14858E-02 11820   0.899E-01    0.165E-01
DAV:  18    -0.786425503849E+03    0.17605E-02   -0.43386E-03 10995   0.367E-01    0.120E-01
DAV:  19    -0.786425257843E+03    0.24601E-03   -0.18917E-03 11490   0.318E-01    0.146E-01
DAV:  20    -0.786424979800E+03    0.27804E-03   -0.62884E-04  9975   0.122E-01    0.106E-01
DAV:  21    -0.786424728564E+03    0.25124E-03   -0.92280E-04 10230   0.127E-01    0.293E-02
DAV:  22    -0.786424726211E+03    0.23527E-05   -0.26252E-04  8565   0.683E-02    0.204E-02
DAV:  23    -0.786424703262E+03    0.22949E-04   -0.21811E-05  4935   0.339E-02    0.146E-02
DAV:  24    -0.786424685908E+03    0.17354E-04   -0.56142E-05  5895   0.403E-02
   1 F= -.78642469E+03 E0= -.78642469E+03  d E =-.476438E-51  mag=    12.0016

S13, as DFT relaxed it:
P1; a 7.061, b 7.062, c 19.803, α 97.0, β 93.9, γ 116.6
Ti 0.889 0.282 0.958
Ti 0.562 0.218 0.071
Ti 0.639 0.532 0.958
Ti 0.313 0.467 0.071
Ti 0.389 0.782 0.957
Ti 0.062 0.717 0.071
Ti 0.139 0.032 0.958
Ti 0.813 0.967 0.071
Xe 0.872 0.854 0.549
Xe 0.573 0.922 0.763
Xe 0.098 0.375 0.268
Xe 0.889 0.573 0.745
Xe 0.431 0.038 0.266
Xe 0.230 0.524 0.585
Xe 0.782 0.731 0.312
Xe 0.229 0.234 0.754
O 0.991 0.129 0.905
O 0.461 0.371 0.124
O 0.618 0.255 0.564
O 0.152 0.549 0.988
O 0.870 0.227 0.427
O 0.299 0.951 0.040
O 0.242 0.880 0.905
O 0.210 0.620 0.123
O 0.800 0.354 0.427
O 0.902 0.799 0.989
O 0.432 0.846 0.433
O 0.049 0.201 0.040
O 0.492 0.630 0.905
O 0.959 0.869 0.124
O 0.240 0.757 0.429
O 0.652 0.049 0.988
O 0.392 0.391 0.428
O 0.799 0.451 0.040
O 0.741 0.379 0.905
O 0.709 0.120 0.123
O 0.298 0.204 0.433
O 0.402 0.299 0.989
O 0.482 0.124 0.591
O 0.549 0.701 0.040
Ti has 6 O at 1.81–2.20 Å; O–O contacts of 1.21 Å; Ti–Ti contacts of 3.00–3.01 Å.

The relaxation of S13 on the coarser k-mesh, printed by the script:
step   energy/eV  volume/Å³  force/(eV/Å)  pressure/GPa  cycles
   1  -524.38396    884.571        0.2882          0.14      28
   2  -524.39133    871.912        0.3101         0.338      16
   3    -524.417    860.953        0.0751         0.314      17
   4  -524.39226    876.995        0.2056        -0.353      17
   5  -524.42607    868.371        0.0346        -0.009      16

VASP's OSZICAR for S13, on the final 4×4×2 k-mesh:
       N       E                     dE             d eps       ncg     rms          rms(c)
DAV:   1     0.582450523701E+04    0.58245E+04   -0.13925E+05 17496   0.166E+03
DAV:   2     0.832558505638E+03   -0.49919E+04   -0.46720E+04 26712   0.937E+02
DAV:   3    -0.496369767095E+03   -0.13289E+04   -0.12643E+04 30680   0.579E+02
DAV:   4    -0.696869766199E+03   -0.20050E+03   -0.19342E+03 30624   0.244E+02
DAV:   5    -0.720196913034E+03   -0.23327E+02   -0.22764E+02 31168   0.881E+01
DAV:   6    -0.723649491069E+03   -0.34526E+01   -0.33688E+01 30560   0.257E+01    0.501E+01
DAV:   7    -0.542265906888E+03    0.18138E+03   -0.57014E+01 28672   0.555E+01    0.303E+01
DAV:   8    -0.532724775250E+03    0.95411E+01   -0.21178E+02 30176   0.728E+01    0.338E+01
DAV:   9    -0.525967599863E+03    0.67572E+01   -0.59618E+01 29256   0.776E+01    0.110E+01
DAV:  10    -0.528973291751E+03   -0.30057E+01   -0.19116E+01 30560   0.194E+01    0.143E+01
DAV:  11    -0.524484305040E+03    0.44890E+01   -0.68767E+00 29896   0.208E+01    0.424E+00
DAV:  12    -0.524426943789E+03    0.57361E-01   -0.23927E+00 30864   0.881E+00    0.195E+00
DAV:  13    -0.524475759444E+03   -0.48816E-01   -0.28936E-01 28976   0.294E+00    0.151E+00
DAV:  14    -0.524455126959E+03    0.20632E-01   -0.36354E-02 31080   0.168E+00    0.743E-01
DAV:  15    -0.524444645273E+03    0.10482E-01   -0.31686E-02 29224   0.112E+00    0.247E-01
DAV:  16    -0.524446044685E+03   -0.13994E-02   -0.94015E-03 30264   0.698E-01    0.395E-01
DAV:  17    -0.524441258067E+03    0.47866E-02   -0.35370E-03 31328   0.646E-01    0.116E-01
DAV:  18    -0.524439154055E+03    0.21040E-02   -0.26735E-03 27488   0.257E-01    0.106E-01
DAV:  19    -0.524438450515E+03    0.70354E-03   -0.18105E-03 30624   0.289E-01    0.134E-01
DAV:  20    -0.524437605153E+03    0.84536E-03   -0.89998E-04 28736   0.219E-01    0.488E-02
DAV:  21    -0.524437294870E+03    0.31028E-03   -0.82645E-04 26296   0.120E-01    0.271E-02
DAV:  22    -0.524437160509E+03    0.13436E-03   -0.20696E-04 22144   0.683E-02    0.179E-02
DAV:  23    -0.524437110599E+03    0.49910E-04   -0.12938E-04 22152   0.701E-02    0.273E-02
DAV:  24    -0.524437058289E+03    0.52310E-04   -0.64367E-05 18280   0.597E-02    0.132E-02
DAV:  25    -0.524437051971E+03    0.63182E-05   -0.66751E-05 18216   0.373E-02
   1 F= -.52443705E+03 E0= -.52443705E+03  d E =-.291498E-29  mag=     7.9998

S394, as DFT relaxed it:
P1; a 3.785, b 5.976, c 18.727, α 85.4, β 85.4, γ 90.0
Ti 0.809 0.363 0.058
Ti 0.356 0.642 0.942
Ti 0.810 0.863 0.058
Ti 0.356 0.142 0.942
Xe 0.809 0.738 0.560
Xe 0.355 0.267 0.440
Xe 0.910 0.801 0.304
Xe 0.254 0.204 0.696
O 0.378 0.405 0.887
O 0.788 0.599 0.113
O 0.788 0.098 0.113
O 0.378 0.906 0.887
O 0.844 0.634 0.973
O 0.322 0.370 0.027
O 0.250 0.322 0.211
O 0.916 0.680 0.789
O 0.692 0.691 0.746
O 0.472 0.314 0.254
O 0.844 0.134 0.973
O 0.322 0.870 0.027
Ti has 6 O at 1.81–2.18 Å; O–O contacts of 1.21 Å; Ti–Ti contacts of 2.99 Å.

The relaxation of S394 on the coarser k-mesh, printed by the script:
step   energy/eV  volume/Å³  force/(eV/Å)  pressure/GPa  cycles
   1   -261.9745    432.355         0.273         0.155      31
   2   -261.9827    424.248        0.2746         0.374      16
   3  -261.99701    419.373        0.0486         0.118      16
   4  -261.99719    420.524        0.0269         0.001      13
   5  -261.99793     420.87        0.0161        -0.017      11

VASP's OSZICAR for S394, on the final 6×4×2 k-mesh:
       N       E                     dE             d eps       ncg     rms          rms(c)
DAV:   1     0.286394545113E+04    0.28639E+04   -0.70565E+04 12256   0.165E+03
DAV:   2     0.330735711836E+03   -0.25332E+04   -0.23942E+04 19340   0.945E+02
DAV:   3    -0.273006015057E+03   -0.60374E+03   -0.57933E+03 21648   0.538E+02
DAV:   4    -0.352904149451E+03   -0.79898E+02   -0.77044E+02 22000   0.233E+02
DAV:   5    -0.360864325991E+03   -0.79602E+01   -0.77739E+01 22072   0.750E+01
DAV:   6    -0.361891167208E+03   -0.10268E+01   -0.10070E+01 22000   0.237E+01    0.355E+01
DAV:   7    -0.270914067927E+03    0.90977E+02   -0.27080E+01 20640   0.552E+01    0.212E+01
DAV:   8    -0.266226094925E+03    0.46880E+01   -0.96584E+01 21688   0.714E+01    0.244E+01
DAV:   9    -0.262485221795E+03    0.37409E+01   -0.19573E+01 21022   0.568E+01    0.917E+00
DAV:  10    -0.264237451392E+03   -0.17522E+01   -0.11965E+01 21568   0.286E+01    0.100E+01
DAV:  11    -0.262041648939E+03    0.21958E+01   -0.32994E+00 21688   0.194E+01    0.332E+00
DAV:  12    -0.261997174652E+03    0.44474E-01   -0.14494E+00 21768   0.947E+00    0.204E+00
DAV:  13    -0.262006013297E+03   -0.88386E-02   -0.19747E-01 20880   0.400E+00    0.800E-01
DAV:  14    -0.262003426649E+03    0.25866E-02   -0.13809E-02 22168   0.131E+00    0.561E-01
DAV:  15    -0.262006989704E+03   -0.35631E-02   -0.40581E-02 22248   0.199E+00    0.589E-01
DAV:  16    -0.262000885715E+03    0.61040E-02   -0.73793E-03 20944   0.116E+00    0.161E-01
DAV:  17    -0.262000952159E+03   -0.66444E-04   -0.15439E-03 22056   0.300E-01    0.101E-01
DAV:  18    -0.262000555224E+03    0.39694E-03   -0.83454E-04 22104   0.254E-01    0.577E-02
DAV:  19    -0.262000413172E+03    0.14205E-03   -0.23922E-04 19336   0.113E-01    0.480E-02
DAV:  20    -0.262000308579E+03    0.10459E-03   -0.41811E-05 15792   0.552E-02    0.478E-02
DAV:  21    -0.262000131643E+03    0.17694E-03   -0.34952E-05 13344   0.630E-02    0.373E-02
DAV:  22    -0.262000023952E+03    0.10769E-03   -0.56256E-05 15696   0.505E-02    0.310E-02
DAV:  23    -0.261999816207E+03    0.20775E-03   -0.95642E-05 17360   0.799E-02    0.219E-02
DAV:  24    -0.261999753365E+03    0.62842E-04   -0.10559E-04 16752   0.626E-02    0.207E-02
DAV:  25    -0.261999696858E+03    0.56507E-04   -0.10884E-05  9056   0.498E-02    0.150E-02
DAV:  26    -0.261999644750E+03    0.52108E-04   -0.11237E-04 17416   0.569E-02    0.100E-02
DAV:  27    -0.261999629550E+03    0.15200E-04   -0.53451E-05 13680   0.481E-02    0.385E-03
DAV:  28    -0.261999629709E+03   -0.15894E-06   -0.21489E-05 10744   0.375E-02
   1 F= -.26199963E+03 E0= -.26199963E+03  d E =-.176108E-13  mag=     4.0000

S372, as DFT relaxed it:
P1; a 4.759, b 4.759, c 22.147, α 96.0, β 91.8, γ 101.9
Ti 0.095 0.374 0.542
Ti 0.595 0.874 0.542
Ti 0.568 0.320 0.441
Ti 0.069 0.820 0.441
Xe 0.935 0.835 0.917
Xe 0.470 0.409 0.051
Xe 0.008 0.976 0.185
Xe 0.890 0.718 0.717
O 0.332 0.360 0.818
O 0.478 0.657 0.282
O 0.807 0.544 0.395
O 0.838 0.609 0.514
O 0.826 0.084 0.469
O 0.857 0.149 0.588
O 0.326 0.585 0.469
O 0.357 0.649 0.588
O 0.306 0.045 0.395
O 0.338 0.109 0.514
O 0.291 0.513 0.308
O 0.491 0.191 0.816
Ti has 6 O at 1.81–2.20 Å; O–O contacts of 1.21 Å; Ti–Ti contacts of 3.00 Å.

The relaxation of S372 on the coarser k-mesh, printed by the script:
step   energy/eV  volume/Å³  force/(eV/Å)  pressure/GPa  cycles
   1  -261.98759     520.18        0.2829           0.1      27
   2  -261.99062    509.973        0.3007          0.31      18
   3  -262.00758    508.863        0.0653         0.049      13
   4  -262.00889    506.456        0.0266         0.009      15
   5  -262.01012     504.02        0.0235         0.008      15
   6   -262.0111    502.079        0.0268        -0.014      15
   7  -262.01364     498.29        0.0534        -0.026      16
   8  -262.01768    495.948        0.1108        -0.071      17
   9  -262.02311    493.437        0.1926        -0.099      17
  10   -262.0296    491.121        0.2767        -0.125      17
  11  -262.03639    489.322        0.3417         -0.15      16
  12  -262.04286    487.848        0.3595        -0.151      16
  13   -262.0427    487.848        0.3612        -0.142      26
  14  -262.04002    478.119        0.3608          0.11      16
  15  -262.05902    488.292        0.1602        -0.073      18
  16  -262.06433    489.292        0.0368         0.019      17
  17  -262.06827    488.866        0.0651          0.09      13
  18  -262.07051    489.714        0.0976         0.037      12
  19   -262.0713    490.106         0.075         0.005      13
  20  -262.07181    489.138        0.0586        -0.019      16
  21   -262.0723    488.266        0.0353        -0.001      14
  22  -262.07255    486.431        0.0829         0.016      15
  23  -262.07284    486.325        0.0211         0.024      11
  24  -262.07314    487.515        0.0119         0.014      14
  25  -262.06908    496.097        0.1437        -0.079      17
  26  -262.07344    489.791          0.03         -0.01      17
  27  -262.07372    489.161         0.055         0.001      13
  28  -262.07368    488.498         0.047         0.007      14
  29  -262.07361    487.352        0.0129         0.008      15

VASP's OSZICAR for S372, on the final 5×5×1 k-mesh:
       N       E                     dE             d eps       ncg     rms          rms(c)
DAV:   1     0.278310069957E+04    0.27831E+04   -0.68906E+04  5710   0.154E+03
DAV:   2     0.303818938522E+03   -0.24793E+04   -0.23327E+04  9515   0.855E+02
DAV:   3    -0.293778227381E+03   -0.59760E+03   -0.58045E+03 10520   0.493E+02
DAV:   4    -0.356274126854E+03   -0.62496E+02   -0.60344E+02 10680   0.215E+02
DAV:   5    -0.361182067626E+03   -0.49079E+01   -0.48044E+01 10600   0.577E+01
DAV:   6    -0.361700027815E+03   -0.51796E+00   -0.51027E+00 10650   0.178E+01    0.356E+01
DAV:   7    -0.271003755797E+03    0.90696E+02   -0.25590E+01  9930   0.516E+01    0.210E+01
DAV:   8    -0.265311886965E+03    0.56919E+01   -0.79724E+01 10500   0.656E+01    0.210E+01
DAV:   9    -0.263567404893E+03    0.17445E+01   -0.22843E+01 10380   0.668E+01    0.853E+00
DAV:  10    -0.264283287557E+03   -0.71588E+00   -0.54003E+00 10710   0.125E+01    0.100E+01
DAV:  11    -0.262064441071E+03    0.22188E+01   -0.30112E+00 10260   0.186E+01    0.265E+00
DAV:  12    -0.262124303197E+03   -0.59862E-01   -0.12074E+00 10560   0.825E+00    0.207E+00
DAV:  13    -0.262106660970E+03    0.17642E-01   -0.99163E-02 10150   0.316E+00    0.101E+00
DAV:  14    -0.262096982170E+03    0.96788E-02   -0.55623E-02 10660   0.213E+00    0.494E-01
DAV:  15    -0.262085395418E+03    0.11587E-01   -0.18423E-02 10470   0.122E+00    0.158E-01
DAV:  16    -0.262084349857E+03    0.10456E-02   -0.44634E-03  9980   0.470E-01    0.135E-01
DAV:  17    -0.262079482249E+03    0.48676E-02   -0.24762E-03  9890   0.495E-01    0.990E-02
DAV:  18    -0.262076338282E+03    0.31440E-02   -0.52525E-03 10080   0.517E-01    0.147E-01
DAV:  19    -0.262074809512E+03    0.15288E-02   -0.23026E-03 10090   0.443E-01    0.557E-02
DAV:  20    -0.262074298037E+03    0.51147E-03   -0.94895E-04  9720   0.209E-01    0.401E-02
DAV:  21    -0.262074274273E+03    0.23764E-04   -0.56793E-04  8970   0.110E-01    0.201E-02
DAV:  22    -0.262074287578E+03   -0.13305E-04   -0.67335E-05  7380   0.544E-02    0.133E-02
DAV:  23    -0.262074282419E+03    0.51598E-05   -0.49417E-05  7960   0.610E-02
   1 F= -.26207428E+03 E0= -.26207428E+03  d E =-.947110E-35  mag=     4.0000

S239, as DFT relaxed it:
P1; a 4.762, b 7.059, c 21.649, α 93.0, β 91.2, γ 96.9
Ti 0.624 0.065 0.550
Ti 0.112 0.048 0.448
Ti 0.958 0.731 0.550
Ti 0.445 0.714 0.448
Ti 0.291 0.398 0.550
Ti 0.778 0.381 0.448
Xe 0.979 0.259 0.722
Xe 0.250 0.348 0.245
Xe 0.496 0.285 0.882
Xe 0.755 0.853 0.275
Xe 0.486 0.763 0.752
Xe 0.239 0.821 0.114
O 0.298 0.759 0.931
O 0.272 0.873 0.401
O 0.287 0.893 0.522
O 0.449 0.219 0.476
O 0.452 0.353 0.071
O 0.464 0.239 0.597
O 0.672 0.433 0.054
O 0.605 0.539 0.400
O 0.621 0.560 0.522
O 0.782 0.886 0.476
O 0.983 0.086 0.988
O 0.796 0.905 0.597
O 0.760 0.028 0.010
O 0.941 0.207 0.400
O 0.954 0.227 0.522
O 0.115 0.552 0.476
O 0.062 0.680 0.938
O 0.132 0.574 0.597
Ti has 6 O at 1.81–2.20 Å; O–O contacts of 1.21 Å; Ti–Ti contacts of 2.99 Å.

The relaxation of S239 on the coarser k-mesh, printed by the script:
step   energy/eV  volume/Å³  force/(eV/Å)  pressure/GPa  cycles
   1  -393.04497    737.358        0.2615         0.159      25
   2  -393.04409    725.876        0.2709          0.33      17
   3   -393.0623    729.097        0.0579         0.092      17
   4  -393.06574    729.537        0.1248        -0.071      14
   5  -393.07236    727.991        0.0416        -0.022      15
   6  -393.07555    722.669        0.0644         0.032      16
   7  -393.07776    718.291        0.1284         0.009      16
   8  -393.07909    716.613        0.1207        -0.007      15
   9  -393.07867    714.291        0.1267        -0.023      17
  10  -393.08038    717.429        0.0722        -0.009      15
  11  -393.08094    721.326        0.0219        -0.006      17

VASP's OSZICAR for S239, on the final 5×4×1 k-mesh:
       N       E                     dE             d eps       ncg     rms          rms(c)
DAV:   1     0.432437707043E+04    0.43244E+04   -0.10298E+05  7112   0.163E+03
DAV:   2     0.628630136310E+03   -0.36957E+04   -0.34861E+04 11364   0.923E+02
DAV:   3    -0.384761569261E+03   -0.10134E+04   -0.97317E+03 12864   0.589E+02
DAV:   4    -0.525101077384E+03   -0.14034E+03   -0.13564E+03 12952   0.225E+02
DAV:   5    -0.540030525699E+03   -0.14929E+02   -0.14562E+02 12872   0.775E+01
DAV:   6    -0.542244272032E+03   -0.22137E+01   -0.21609E+01 12776   0.233E+01    0.434E+01
DAV:   7    -0.406415902863E+03    0.13583E+03   -0.42829E+01 11800   0.551E+01    0.262E+01
DAV:   8    -0.399096963211E+03    0.73189E+01   -0.16321E+02 12576   0.724E+01    0.295E+01
DAV:   9    -0.393764288429E+03    0.53327E+01   -0.43030E+01 12168   0.708E+01    0.960E+00
DAV:  10    -0.396450589714E+03   -0.26863E+01   -0.16456E+01 12616   0.221E+01    0.124E+01
DAV:  11    -0.393100603042E+03    0.33500E+01   -0.58028E+00 12480   0.209E+01    0.369E+00
DAV:  12    -0.393067981001E+03    0.32622E-01   -0.14789E+00 12904   0.791E+00    0.156E+00
DAV:  13    -0.393097935725E+03   -0.29955E-01   -0.24649E-01 12280   0.277E+00    0.994E-01
DAV:  14    -0.393095342688E+03    0.25930E-02   -0.30856E-02 13024   0.152E+00    0.642E-01
DAV:  15    -0.393088712577E+03    0.66301E-02   -0.33986E-02 11848   0.130E+00    0.252E-01
DAV:  16    -0.393090582811E+03   -0.18702E-02   -0.12303E-02 12728   0.745E-01    0.428E-01
DAV:  17    -0.393086750500E+03    0.38323E-02   -0.60693E-03 12784   0.847E-01    0.101E-01
DAV:  18    -0.393085749088E+03    0.10014E-02   -0.23056E-03 11936   0.289E-01    0.675E-02
DAV:  19    -0.393085722135E+03    0.26954E-04   -0.11139E-03 12576   0.263E-01    0.121E-01
DAV:  20    -0.393085531332E+03    0.19080E-03   -0.26547E-04 11104   0.120E-01    0.855E-02
DAV:  21    -0.393085376127E+03    0.15520E-03   -0.60064E-04 10920   0.138E-01    0.206E-02
DAV:  22    -0.393085398609E+03   -0.22482E-04   -0.18387E-04  9952   0.792E-02    0.120E-02
DAV:  23    -0.393085402972E+03   -0.43631E-05   -0.78086E-06  5104   0.366E-02
   1 F= -.39308540E+03 E0= -.39308540E+03  d E =-.200687E-26  mag=     6.0004

O, as DFT relaxed it:
C2/m; a 5.628, b 3.272, c 4.215, α 90.0, β 121.6, γ 90.0
O 4i 0.521 0.500 0.156
O–O contacts of 1.21 Å.

The relaxation of O on the coarser k-mesh, printed by the script:
step  energy/eV  volume/Å³  force/(eV/Å)  pressure/GPa  cycles
   1    -11.602     37.096        1.6861          -3.3      19
   2   -11.6032     36.359        1.6812        -3.323      12
   3   -11.6108     32.084        1.4125         -2.62      13
   4  -11.61164     31.813        1.3278         3.004      12
   5  -11.62405     36.474        0.3525        -0.935      14
   6  -11.62739     34.811        0.1658        -0.515      12
   7  -11.62689     31.366        0.0635          0.44      13
   8  -11.63092     33.064        0.2554        -0.515      13
   9  -11.63252     32.194          0.31        -0.506      11
  10  -11.63317      32.34        0.2846         0.635      12
  11  -11.63546     32.888        0.1296        -0.302      12
  12  -11.63578     32.996        0.1049        -0.259      11
  13  -11.63597     33.188        0.0408        -0.013      12
  14  -11.63599     33.132        0.0681        -0.212      12
  15  -11.63602     33.067        0.0033        -0.077      12

VASP's OSZICAR for O, on the final 13×12×9 k-mesh:
       N       E                     dE             d eps       ncg     rms          rms(c)
DAV:   1     0.924235647541E+02    0.92424E+02   -0.62849E+03 53452   0.767E+02
DAV:   2    -0.907791210461E+01   -0.10150E+03   -0.86574E+02 66642   0.289E+02
DAV:   3    -0.157691580468E+02   -0.66912E+01   -0.65895E+01 77135   0.691E+01
DAV:   4    -0.158821617961E+02   -0.11300E+00   -0.11291E+00 70098   0.115E+01
DAV:   5    -0.158847938028E+02   -0.26320E-02   -0.26316E-02 74327   0.192E+00
DAV:   6    -0.158848736422E+02   -0.79839E-04   -0.79832E-04 71868   0.349E-01    0.607E+00
DAV:   7    -0.115517172039E+02    0.43332E+01   -0.76151E-01 62070   0.124E+01    0.411E+00
DAV:   8    -0.116418191505E+02   -0.90102E-01   -0.29687E-01 72993   0.553E+00    0.193E+00
DAV:   9    -0.116138669976E+02    0.27952E-01   -0.87754E-02 82262   0.281E+00    0.983E-01
DAV:  10    -0.116348088133E+02   -0.20942E-01   -0.29323E-02 63256   0.196E+00    0.320E-01
DAV:  11    -0.116356508502E+02   -0.84204E-03   -0.21245E-03 70067   0.524E-01    0.127E-01
DAV:  12    -0.116357506464E+02   -0.99796E-04   -0.32597E-04 62289   0.226E-01    0.687E-02
DAV:  13    -0.116358714307E+02   -0.12078E-03   -0.10593E-04 60684   0.107E-01    0.123E-02
DAV:  14    -0.116358758761E+02   -0.44454E-05   -0.63748E-06 76452   0.201E-02    0.783E-03
DAV:  15    -0.116358775568E+02   -0.16807E-05   -0.58867E-06 61994   0.245E-02    0.395E-03
DAV:  16    -0.116358774817E+02    0.75140E-07   -0.82432E-07 63200   0.829E-03
   1 F= -.11635877E+02 E0= -.11635877E+02  d E =-.855433E-19  mag=     2.0000
